# The study of a defect in HSE06 for F1-1: Si4SnPbO12

Its self-consistent runs, the preliminary ones and those for corrections included. Energies and band edges depend on the cutoff and k-points, and different programs and functionals share no zero. A gap that is reported also takes in k-points off these meshes
| Program | Functional | Cutoff (eV) | Cell | Å³/atom | k-points | Energy (eV) | Band edges on its mesh (eV) | Pressure (GPa) | Largest force (eV/Å) |
| --- | --- | --- | --- | --- | --- | --- | --- | --- | --- |
| Our DFT code | r2scan+rvv10 | 500 | Pb1Sn1Si4O12 | 9.348 | 12 | −27341.16239 | 9.0552 11.3514 | −0.421 | 0.0342 |
| Our DFT code | r2scan+rvv10 | 500 | Pb1Sn1Si4O12 | 9.333 | 12 | −27341.16291 | 9.0797 11.3997 | 0.007 | 0.0021 |
| Our DFT code | r2scan+rvv10 | 500 | Pb1Sn1Si4O12 | 9.333 | 40 | −27341.16310 | 9.0902 11.3999 | 0.009 | 0.0018 |
| Our DFT code | r2scan (the frozen core as stored) | 500 | Pb1Sn1Si4O12 | 9.333 | 12 | −27350.92444 | 9.0860 11.4091 | 1.241 | 0.0558 |
| Our DFT code | r2scan (the frozen core as stored) | 500 | Pb1Sn1Si4O12 | 9.333 | 40 | −27350.92463 | 9.0964 11.4091 | 1.244 | 0.0560 |
| Our DFT code | r2scan (the frozen core as stored) | 500 | Pb1Sn1Si4O12 | 9.333 | 40 | −27350.92463 | 9.0964 11.4091 |  |  |
| Our DFT code | hse06 (the frozen core as stored) | 500 | Pb1Sn1Si4O12 | 9.333 | 12 | −27300.48959 | 8.1972 11.6297 |  |  |
| Our DFT code | r2scan (the frozen core as stored) | 500 | Pb1Sn1Si4O12 | 9.333 | 24 | −27350.92460 | 9.0934 11.4091 | 1.243 | 0.0560 |
| VASP | r2scan | 420 | Pb1Sn1Si4O12 | 9.333 | 24 | −231.53957 |  | −1.467 | 0.0549 |
| VASP | r2scan+rvv10 | 420 | Pb1Sn1Si4O12 | 9.333 | 24 | −228.82442 |  | −2.792 | 0.0219 |
| Our DFT code | r2scan | 500 | Pb1Sn1Si4O12 | 9.333 | 12 | −27350.96491 | 9.0898 11.4160 | 1.431 | 0.0331 |
| Our DFT code | r2scan | 500 | Pb1Sn1Si4O12 | 9.333 | 40 | −27350.96509 | 9.1001 11.4161 | 1.433 | 0.0333 |
| Our DFT code | r2scan | 500 | Pb1Sn1Si4O12 | 9.333 | 12 | −27350.96491 | 9.0898 11.4161 |  |  |
| Our DFT code | r2scan | 500 | Pb1Sn1Si4O12 | 9.333 | 17 | −27350.96502 | 9.0970 11.4160 |  |  |

Its other runs
| Program | Run | Functional | Cutoff or basis | Atoms | k-mesh | Charge | Energy (eV) | Levels round the gap (eV) |
| --- | --- | --- | --- | --- | --- | --- | --- | --- |
| VASP | supercell | pbesol | 300 eV | 126 | one point |  | −945.18202 | 6.001 6.010 8.196 8.370 |
| VASP | supercell | pbesol | 300 eV | 126 | one point |  | −942.20255 | 6.008 6.019 8.172 8.367 |
| VASP | supercell | pbesol | 300 eV | 126 | one point | +2 | −954.18873 | 5.947 5.955 5.966 8.175 |
| VASP | supercell | pbesol | 300 eV | 126 | one point | +2 | −954.18831 | 5.946 5.955 5.966 8.174 |
| VASP | supercell | pbesol | 300 eV | 126 | one point | +2 | −954.18820 | 5.946 5.956 5.966 8.175 |
| VASP | supercell | pbesol | 300 eV | 126 | one point | -2 | −925.89241 | 6.023 8.132 8.292 8.391 |
| VASP | supercell | pbesol | 300 eV | 126 | one point | -2 | −925.89183 | 6.024 8.139 8.299 8.397 |
| VASP | supercell | pbesol | 300 eV | 126 | one point | -2 | −925.89168 | 6.023 8.139 8.299 8.397 |
| VASP | supercell | pbesol | 300 eV | 126 | one point | -2 | −925.89166 | 6.023 8.137 8.302 8.404 |
| VASP | supercell | pbesol | 300 eV | 126 | one point | -1 | −934.04860 | 6.016 8.141 8.328 8.432; 6.010 6.025 8.185 8.362 |
| VASP | supercell | pbesol | 300 eV | 126 | one point | -1 | −934.04900 | 6.016 8.132 8.318 8.423; 6.010 6.025 8.176 8.352 |
| VASP | supercell | pbesol | 300 eV | 126 | one point | +1 | −948.21661 | 5.961 5.973 8.166 8.361; 5.986 5.996 6.008 8.175 |
| VASP | supercell | pbesol | 300 eV | 126 | one point | +1 | −948.21742 | 5.963 5.975 8.171 8.370; 5.986 6.000 6.010 8.180 |
| VASP | supercell | r2scan+rvv10 | 420 eV | 126 | one point |  | −1601.74466 | 6.064 6.082 8.809 9.001 |
| VASP | supercell | r2scan+rvv10 | 420 eV | 126 | one point |  | −1630.45907 | 6.067 6.088 8.773 8.987 |
| VASP | neutral supercell distorted for a carrier | pbesol | 300 eV | 126 | one point |  | −941.64303 | 6.128 6.783 8.185 8.354 |
| VASP | neutral supercell distorted for a carrier | pbesol | 300 eV | 126 | one point |  | −941.61558 | 6.143 6.811 8.187 8.355 |
| VASP | neutral supercell distorted for a carrier | r2scan+rvv10 | 420 eV | 126 | one point |  | −1629.85778 | 6.203 6.924 8.791 8.976 |
| VASP | supercell | pbesol | 300 eV | 126 | one point |  | −942.20119 | 6.008 6.019 8.174 8.371 |
| VASP | supercell | hse06 | 420 eV | 126 | one point |  | −1112.09337 | 5.145 5.195 9.012 9.255 |
| VASP | supercell | hse06 | 420 eV | 126 | one point | +1 | −1117.57323 | 5.152 5.209 9.005 9.264; 5.159 5.213 6.146 9.019 |
| VASP | supercell | hse06 | 420 eV | 126 | one point |  | −1115.36856 | 5.141 5.189 9.043 9.269 |
